# Phonons of HgXe2F14 in DFT: HgXe2F6

Calculated with VASP (r²SCAN+rVV10) and phonopy.

## The displacements

| Run | Atom | Displacement (Å) | Energy above the undisplaced cell (meV) | Restoring force over displacement (eV/Å²) | Electronic steps |
| --- | --- | --- | --- | --- | --- |
| 1 | F 1 | −0.0026 −0.0198 0.0000 | 0.96 | 5.172 | 12 |
| 2 | F 1 | 0.0175 −0.0096 −0.0000 | 0.80 | 3.571 | 12 |
| 3 | F 1 | 0.0098 0.0048 0.0168 | 2.27 | 10.281 | 12 |
| 4 | F 9 | −0.0026 −0.0198 0.0000 | 2.64 | 12.125 | 12 |
| 5 | F 9 | 0.0175 −0.0096 −0.0000 | 2.95 | 13.177 | 12 |
| 6 | F 9 | 0.0098 0.0048 0.0168 | 0.92 | 4.381 | 12 |
| 7 | F 13 | −0.0026 −0.0198 0.0000 | 1.47 | 6.917 | 12 |
| 8 | F 13 | 0.0175 −0.0096 −0.0000 | 1.13 | 6.247 | 12 |
| 9 | F 13 | 0.0098 0.0048 0.0168 | 1.32 | 7.902 | 12 |
| 10 | F 17 | −0.0026 −0.0198 0.0000 | 1.38 | 6.999 | 12 |
| 11 | F 17 | 0.0175 −0.0096 −0.0000 | 1.35 | 6.218 | 12 |
| 12 | F 17 | 0.0098 0.0048 0.0168 | 4.10 | 20.464 | 10 |
| 13 | F 33 | −0.0026 −0.0198 0.0000 | 2.55 | 12.084 | 12 |
| 14 | F 33 | 0.0175 −0.0096 −0.0000 | 2.99 | 13.146 | 12 |
| 15 | F 33 | 0.0098 0.0048 0.0168 | 0.74 | 3.654 | 12 |
| 16 | F 37 | −0.0026 −0.0198 0.0000 | 0.93 | 6.081 | 12 |
| 17 | F 37 | 0.0175 −0.0096 −0.0000 | 2.06 | 11.477 | 12 |
| 18 | F 37 | 0.0098 0.0048 0.0168 | 0.68 | 3.705 | 12 |
| 19 | F 41 | −0.0026 −0.0198 0.0000 | 1.05 | 5.195 | 12 |
| 20 | F 41 | 0.0175 −0.0096 −0.0000 | 0.80 | 3.578 | 12 |
| 21 | F 41 | 0.0098 0.0048 0.0168 | 0.73 | 4.291 | 12 |
| 22 | Xe 57 | −0.0026 −0.0198 0.0000 | 9.34 | 48.173 | 10 |
| 23 | Xe 57 | 0.0175 −0.0096 −0.0000 | 9.30 | 46.311 | 10 |
| 24 | Xe 57 | 0.0098 0.0048 0.0168 | 8.58 | 42.920 | 12 |
| 25 | Hg 65 | −0.0026 −0.0198 0.0000 | 2.83 | 14.123 | 12 |
| 26 | Hg 65 | 0.0175 −0.0096 −0.0000 | 5.11 | 25.554 | 12 |
| 27 | Hg 65 | 0.0098 0.0048 0.0168 | 0.92 | 4.594 | 12 |
| 28 | F 1 | 0.0026 0.0198 −0.0000 | 1.12 | 5.280 | 12 |
| 29 | F 1 | −0.0175 0.0096 0.0000 | 0.64 | 3.606 | 12 |
| 30 | F 1 | −0.0098 −0.0048 −0.0168 | 1.70 | 9.544 | 12 |
| 31 | F 9 | 0.0026 0.0198 −0.0000 | 2.38 | 13.010 | 12 |
| 32 | F 9 | −0.0175 0.0096 0.0000 | 2.53 | 14.201 | 12 |
| 33 | F 9 | −0.0098 −0.0048 −0.0168 | 0.80 | 4.211 | 12 |
| 34 | F 13 | 0.0026 0.0198 −0.0000 | 1.31 | 7.052 | 12 |
| 35 | F 13 | −0.0175 0.0096 0.0000 | 1.37 | 6.270 | 12 |
| 36 | F 13 | −0.0098 −0.0048 −0.0168 | 1.86 | 8.051 | 12 |
| 37 | F 17 | 0.0026 0.0198 −0.0000 | 1.37 | 6.886 | 12 |
| 38 | F 17 | −0.0175 0.0096 0.0000 | 1.16 | 6.299 | 12 |
| 39 | F 17 | −0.0098 −0.0048 −0.0168 | 4.52 | 22.715 | 12 |
| 40 | F 33 | 0.0026 0.0198 −0.0000 | 2.45 | 12.947 | 12 |
| 41 | F 33 | −0.0175 0.0096 0.0000 | 2.47 | 14.136 | 12 |
| 42 | F 33 | −0.0098 −0.0048 −0.0168 | 0.74 | 3.739 | 12 |
| 43 | F 37 | 0.0026 0.0198 −0.0000 | 1.52 | 6.177 | 12 |
| 44 | F 37 | −0.0175 0.0096 0.0000 | 2.75 | 12.566 | 12 |
| 45 | F 37 | −0.0098 −0.0048 −0.0168 | 0.79 | 3.698 | 12 |
| 46 | F 41 | 0.0026 0.0198 −0.0000 | 1.04 | 5.323 | 12 |
| 47 | F 41 | −0.0175 0.0096 0.0000 | 0.63 | 3.571 | 12 |
| 48 | F 41 | −0.0098 −0.0048 −0.0168 | 1.01 | 4.359 | 12 |
| 49 | Xe 57 | 0.0026 0.0198 −0.0000 | 9.92 | 48.173 | 12 |
| 50 | Xe 57 | −0.0175 0.0096 0.0000 | 9.22 | 46.317 | 12 |
| 51 | Xe 57 | −0.0098 −0.0048 −0.0168 | 8.28 | 41.470 | 10 |
| 52 | Hg 65 | 0.0026 0.0198 −0.0000 | 2.81 | 14.084 | 12 |
| 53 | Hg 65 | −0.0175 0.0096 0.0000 | 5.12 | 25.529 | 12 |
| 54 | Hg 65 | −0.0098 −0.0048 −0.0168 | 0.94 | 4.625 | 12 |

## The run that the report quotes

```
DAV:   4    -0.599993721107E+03   -0.65441E-03   -0.24357E-02  1008   0.824E-01    0.402E-01
DAV:   5    -0.599993135677E+03    0.58543E-03   -0.48889E-03  1048   0.364E-01    0.184E-01
DAV:   6    -0.599993200663E+03   -0.64986E-04   -0.88352E-04   984   0.168E-01    0.425E-02
DAV:   7    -0.599993203984E+03   -0.33201E-05   -0.74196E-05   936   0.652E-02    0.193E-02
DAV:   8    -0.599993199665E+03    0.43186E-05   -0.12833E-05   736   0.223E-02    0.107E-02
DAV:   9    -0.599993184125E+03    0.15540E-04   -0.13240E-05   680   0.125E-02    0.391E-03
DAV:  10    -0.599993183308E+03    0.81766E-06   -0.21977E-06   440   0.943E-03
   1 F= -.59999318E+03 E0= -.59999318E+03  d E =-.130649E-35
```

```
  FREE ENERGIE OF THE ION-ELECTRON SYSTEM (eV)
  ---------------------------------------------------
  free  energy   TOTEN  =      -599.99318331 eV

  energy  without entropy=     -599.99318331  energy(sigma->0) =     -599.99318331
 POSITION                                       TOTAL-FORCE (eV/Angst)
 -----------------------------------------------------------------------------------
      2.47135     -8.79432      1.44087        -0.012894     -0.012824     -0.012336
      7.50370     -8.75912      1.43509         0.005852      0.013031     -0.005792
      3.14666     -3.59158      1.43960        -0.002348      0.000452     -0.009060
      6.82839    -13.96186      1.43636        -0.083732     -0.086198     -0.024409
     10.24294     -9.32310      7.69819         0.006432      0.002518      0.011346
      5.88590     -4.15556      7.70269         0.000671     -0.003768      0.002711
     10.91826     -4.12036      7.69691         0.005730      0.002276      0.008177
      6.56121      1.04718      7.70142         0.009137      0.008269      0.013588
      9.31151    -14.57729      2.57766         0.093531     -0.252189      0.075075
      4.95446     -9.40975      2.58217        -0.012559      0.014250     -0.000925
      9.98682     -9.37454      2.57639        -0.018418      0.036314     -0.006304
      5.62977     -4.20701      2.58089        -0.003512      0.006378     -0.000598
      2.97988     -8.32068      3.71953         0.009029      0.002835      0.007851
      8.01224     -8.28547      3.71374         0.013097      0.011540      0.002506
      3.65519     -3.11793      3.71825         0.009323      0.004124      0.008907
      8.68755     -3.08273      3.71247        -0.063320     -0.104834      0.100992
      9.41625    -12.37842      3.71611        -0.075504     -0.107684     -0.084947
      5.05920     -7.21088      3.72062        -0.005156     -0.000428      0.005250
     10.09156     -7.17567      3.71484        -0.001433      0.008675      0.010502
      5.73452     -2.00814      3.71935        -0.005511     -0.001716      0.006272
      3.40278     -3.54014      6.56140         0.013753     -0.016303     -0.001102
      8.43514     -3.50493      6.55562         0.010668     -0.010463     -0.003061
      4.07810      1.66260      6.56012         0.008645     -0.009409      0.001621
      7.75983     -8.70767      6.55689         0.009080     -0.007959      0.002227
      9.73441     -9.79675      5.41953        -0.010880     -0.004121     -0.003363
      5.37736     -4.62921      5.42404        -0.008498     -0.003589     -0.009584
     10.40972     -4.59400      5.41826        -0.003871     -0.000227     -0.017277
      4.70205     -9.83195      5.42531        -0.010097     -0.003945     -0.006591
      3.29804     -5.73901      5.42294         0.006064     -0.000700     -0.003359
      8.33040     -5.70380      5.41716         0.003743      0.000478     -0.010627
      3.97335     -0.53626      5.42167         0.004412     -0.001082     -0.006505
      7.65509    -10.90654      5.41844         0.010467      0.004240      0.002949
      9.62998    -11.99596      6.55709        -0.014565      0.007826      0.010858
      5.27294     -6.82842      6.56160        -0.010685      0.003286      0.008792
     10.30530     -6.79321      6.55581        -0.016113      0.010386      0.005506
      5.94825     -1.62568      6.56032        -0.015833      0.010248      0.006072
     13.00119     -9.18136      9.13596        -0.003270     -0.027735     -0.018494
      8.64415     -4.01382      9.14047         0.015980     -0.021933     -0.001131
     13.67651     -3.97862      9.13468         0.003520     -0.004599      0.005877
      7.96884     -9.21657      9.14174         0.004316     -0.012894      0.007468
     12.17896    -11.34893      7.69170        -0.009424     -0.006591      0.018692
      7.82191     -6.18139      7.69621        -0.004049      0.001199      0.009592
     12.85427     -6.14618      7.69043        -0.000924      0.005423      0.007719
      8.49722     -0.97865      7.69493        -0.004804      0.000892      0.012716
      3.08431     -6.12147      2.58197         0.021703     -0.011945     -0.007122
      8.11666     -6.08626      2.57619         0.006066      0.017074     -0.001387
      3.75962     -0.91872      2.58069         0.012607     -0.004022     -0.006811
      7.44135    -11.28900      2.57746         0.104604     -0.251890     -0.077235
     -0.28690     -8.93606      0.00310        -0.017276      0.002788      0.018458
      4.74545     -8.90086     -0.00268        -0.010609      0.019580     -0.007462
      0.38841     -3.73332      0.00182        -0.010618      0.026365     -0.005812
      5.42077     -3.69811     -0.00396         0.000952      0.010679      0.001121
      0.53533     -6.76850      1.44736        -0.066740     -0.080247     -0.000314
      5.56769     -6.73329      1.44157         0.008210      0.001809     -0.011857
      1.21065     -1.56576      1.44608         0.015903      0.016051     -0.015504
      4.89238    -11.93603      1.44285        -0.002455     -0.011481     -0.008519
      8.37467    -12.95257      2.24664         0.115728      0.941588      0.001037
      4.02020     -7.76520      2.25114        -0.016804     -0.007109      0.009295
      9.05256     -7.73000      2.24536        -0.024869     -0.112200      0.006168
      4.69551     -2.56246      2.24987        -0.016572     -0.007077      0.003160
      4.33704     -5.18468      6.89242         0.006391      0.050430     -0.006458
      9.36940     -5.14948      6.88664         0.006690      0.007506      0.023303
      5.01236      0.01806      6.89115         0.012117      0.001870     -0.006117
      8.69409    -10.35222      6.88791         0.007057      0.007700     -0.035875
      1.16555    -10.38788     -0.00034         0.023703     -0.014917     -0.018459
      6.19791    -10.35267     -0.00612         0.022216     -0.015355      0.018461
      1.84087     -5.18514     -0.00162        -0.021311     -0.020148      0.020609
      6.87323     -5.14993     -0.00740        -0.022746     -0.020495     -0.020480
 -----------------------------------------------------------------------------------
    total drift:                                0.000015      0.000021      0.000021
```

## Frequencies at the wave vectors that the supercell holds, in THz

(0.250, 0.500, −0.250): 0.88 1.26 1.28 1.36 1.70 1.92 1.95 2.12 2.26 2.60 2.64 2.69 2.71 2.90 2.99 3.88 3.91 4.72 4.77 5.56 5.57 5.79 6.21 6.26 6.41 6.55 7.34 8.19 8.35 8.49 8.97 9.81 10.00 10.23 10.23 11.25 11.82 11.87 11.91 13.31 13.68 14.40 14.49 16.35 16.39 17.14 17.47 17.57 17.91 18.30 18.38

(0.500, 0.000, 0.500): 1.01 1.12 1.44 1.69 1.70 1.86 2.01 2.07 2.28 2.38 2.64 2.86 2.91 3.06 3.68 3.77 4.05 4.58 4.71 5.24 5.49 5.64 6.22 6.24 6.27 6.60 7.49 8.13 8.48 8.52 8.87 9.65 9.85 10.17 10.20 10.75 11.74 11.95 11.97 13.71 13.74 14.25 14.67 16.33 16.41 16.67 17.16 18.05 18.17 18.35 18.50

Further known sources of error: the phonons' missing dipole–dipole term.
